# Powder patterns and thermal motion: Er3Al4O4F13, polymorph S2

DFT here is VASP in r²SCAN+rVV10.

The nominal charges in Er3Al4O4F13 are Er +3, Al +3, O -2 and F -1.

Conventional cell of polymorph S2 at 300 K, from DFT's static cell and the learned potential's expansion by zero-point and thermal motion together
Polymorph S2's values are those of ordering S2 (P1, 48 atoms) alone. It stands for 100% of the weight at 300 K, which is its own and that of any other orderings that weren't calculated and are assigned to it. It is periodic, so disorder among the sites isn't included.
| Space group | a (Å) | b | c | α (°) | β | γ |
| --- | --- | --- | --- | --- | --- | --- |
| P1 | 5.061 | 9.798 | 12.202 | 93.0 | 101.3 | 96.2 |

Its highest X-ray peaks from 2θ = 3.1° to 70°, simulated for a wavelength of 1.5406 Å and lines 0.12° wide, each given by the reflection that adds the most at its top, and how far the learned potential's own cell would shift that
| h k l | d (Å) | 2θ (°) | Peak's height (highest = 100) | Shift in 2θ (°) |
| --- | --- | --- | --- | --- |
| 0 0 1 | 11.933 | 7.40 | 70 | −0.07 |
| 0 2 0 | 4.857 | 18.25 | 61 | −0.08 |
| 1 0 1 | 4.261 | 20.83 | 100 | −0.15 |
| 1 −2 1 | 3.433 | 25.94 | 59 | −0.10 |
| −1 2 2 | 3.279 | 27.18 | 98 | −0.11 |
| 1 2 1 | 3.014 | 29.61 | 82 | −0.23 |

Mean square displacements in S2 at 300 K, in the learned potential (Å²)
| O | F | Al | Er |
| --- | --- | --- | --- |
| 0.0065 | 0.0118 | 0.0059 | 0.0052 |

Limits and warnings
Texture, absorption, anomalous scattering and diffuse scattering are left out.
Each ordering is periodic, so lines that come only from its order would be weaker, broader or absent in a disordered sample.
No separate long-range electric term is added to the phonons, so the splitting of longitudinal from transverse optical modes is missing at Γ and rough near it.
